# A search for the first reaction for S1: KAsPo3

Its self-consistent runs, the preliminary ones and those for corrections included. Energies and band edges depend on the cutoff and k-points, and different programs and functionals share no zero. More runs aren't shown, and the results use them
| Program | Functional | Cutoff (eV) | Cell | Å³/atom | k-points | Energy (eV) | Pressure (GPa) | Largest force (eV/Å) |
| --- | --- | --- | --- | --- | --- | --- | --- | --- |
| VASP | r2scan+rvv10 | 600 | O1H2 | 650.000 | 1 | −15.06425 | −0.002 | 0.0013 |
| VASP | r2scan+rvv10 | 600 | O1H2 | 650.000 | 1 | −15.06427 | −0.002 | 0.0012 |
| VASP | r2scan+rvv10 (spin) | 500 | H24O12 | 7.553 | 6 | −189.25167 |  | 0.1471 |
| VASP | r2scan+rvv10 | 600 | H24O12 | 7.623 | 6 | −189.36404 | 0.038 | 0.0118 |
| VASP | r2scan+rvv10 | 600 | H24O12 | 7.623 | 16 | −189.36405 | −0.232 | 0.0119 |
| VASP | r2scan+rvv10 (spin) | 500 | H24O12 | 7.799 | 6 | −189.14530 |  | 0.1302 |
| VASP | r2scan+rvv10 | 600 | H24O12 | 7.701 | 6 | −189.29031 | 0.011 | 0.0062 |
| VASP | r2scan+rvv10 | 600 | H24O12 | 7.701 | 18 | −189.29003 | −0.193 | 0.0065 |
| VASP | r2scan+rvv10 (spin) | 500 | H8O4 | 6.227 | 12 | −63.04217 |  | 0.1829 |
| VASP | r2scan+rvv10 | 600 | H8O4 | 6.065 | 12 | −63.09342 | 0.128 | 0.0228 |
| VASP | r2scan+rvv10 | 600 | H8O4 | 6.065 | 40 | −63.09322 | −0.156 | 0.0229 |
| VASP | r2scan+rvv10 (spin) | 500 | K4H36O20 | 9.516 | 6 | −341.14071 |  | 0.2480 |
| VASP | r2scan+rvv10 | 600 | K4H36O20 | 8.721 | 5 | −341.57195 | −0.006 | 0.0092 |
| VASP | r2scan+rvv10 | 600 | K4H36O20 | 8.721 | 20 | −341.57396 | −0.171 | 0.0108 |
| VASP | r2scan+rvv10 (spin) | 500 | K2Po6As2 | 46.020 | 7 | −400.02011 |  | 0.1887 |
| VASP | r2scan+rvv10 | 600 | K2Po6As2 | 40.592 | 6 | −400.19285 | 0.002 | 0.0478 |
| VASP | r2scan+rvv10 | 600 | K2Po6As2 | 40.441 | 6 | −400.19555 | 0.017 | 0.0174 |
| VASP | r2scan+rvv10 | 600 | K2Po6As2 | 40.483 | 7 | −400.48524 | −0.053 | 0.0113 |
| VASP | r2scan+rvv10 | 600 | K2Po6As2 | 41.404 | 7 | −400.26309 | −0.007 | 0.0199 |
| VASP | r2scan+rvv10 | 600 | K2Po6As2 | 40.372 | 7 | −400.48749 | 0.017 | 0.0195 |
| VASP | r2scan+rvv10 | 600 | K2Po6As2 | 39.106 | 20 | −400.56312 | −0.024 | 0.0226 |
| VASP | r2scan+rvv10 | 600 | K2Po6As2 | 39.106 | 22 | −400.64998 | −0.063 | 0.1424 |
| VASP | r2scan+rvv10 | 600 | K2Po6As2 | 39.103 | 22 | −400.68605 | 0.005 | 0.0070 |
